# A search under pressure: KH2Pb2AuO4

DFT here is VASP in r²SCAN+rVV10.

P1 at 10 GPa, as DFT relaxed it:
P21; a 7.956, b 4.597, c 7.990, α 90.0, β 117.8, γ 90.0
K 2a 0.786 0.073 0.720
H 2a 0.477 0.904 0.486
H 2a 0.985 0.408 0.974
Pb 2a 0.099 0.579 0.723
Pb 2a 0.597 0.580 0.896
Au 2a 0.292 0.082 0.635
O 2a 0.056 0.089 0.101
O 2a 0.363 0.576 0.999
O 2a 0.583 0.599 0.531
O 2a 0.842 0.577 0.200
K has 8 O at 2.63–2.98 Å; H has 1 O at 0.99 Å; Pb has 4 or 5 O at 2.22–2.75 Å; Au has 2 O at 2.00–2.04 Å.

VASP's OSZICAR for P1 at 10 GPa, and the stress from its OUTCAR, to which the script adds a correction for the finite basis (the Pulay stress):
       N       E                     dE             d eps       ncg     rms          rms(c)
DAV:   1    -0.418231080377E+03   -0.41823E+03   -0.39502E+00 10680   0.269E+01    0.104E+01
DAV:   2    -0.418097511552E+03    0.13357E+00   -0.52068E-01 11448   0.123E+01    0.417E+00
DAV:   3    -0.418105179072E+03   -0.76675E-02   -0.18294E-01 11048   0.397E+00    0.102E+00
DAV:   4    -0.418103237250E+03    0.19418E-02   -0.20050E-02 11712   0.198E+00    0.657E-01
DAV:   5    -0.418103576093E+03   -0.33884E-03   -0.43642E-03 11152   0.462E-01    0.800E-02
DAV:   6    -0.418103597856E+03   -0.21763E-04   -0.52234E-04 11888   0.243E-01    0.530E-02
DAV:   7    -0.418103609556E+03   -0.11700E-04   -0.87764E-05 10504   0.951E-02    0.287E-02
DAV:   8    -0.418103610065E+03   -0.50901E-06   -0.66273E-06  5504   0.457E-02
   1 F= -.41810361E+03 E0= -.41810361E+03  d E =-.380481E-13
  in kB      97.97135    97.94878    98.18110     0.00000     0.00000    -0.03598
  external pressure =       98.03 kB  Pullay stress =        0.00 kB

S272 at 10 GPa, as DFT relaxed it:
P21/m; a 5.557, b 4.737, c 9.974, α 90.0, β 96.0, γ 90.0
K 2e 0.261 0.250 0.059
H 2e 0.353 0.250 0.817
H 2e 0.687 0.250 0.993
Pb 2e 0.686 0.250 0.653
Pb 2e 0.780 0.250 0.271
Au 2e 0.167 0.250 0.523
O 2e 0.527 0.250 0.850
O 2e 0.827 0.250 0.061
O 2e 0.091 0.250 0.723
O 2e 0.199 0.250 0.319
K has 7 O at 2.41–2.76 Å; H has 1 O at 0.98–0.99 Å; Pb has 4 O at 2.14–2.47 Å; Au has 2 O at 2.06–2.08 Å.

VASP's OSZICAR for S272 at 10 GPa, and the stress from its OUTCAR, to which the script adds a correction for the finite basis (the Pulay stress):
       N       E                     dE             d eps       ncg     rms          rms(c)
DAV:   1    -0.418848227803E+03   -0.41885E+03   -0.79882E+00  7616   0.463E+01    0.165E+01
DAV:   2    -0.418091235318E+03    0.75699E+00   -0.17397E+00  7696   0.247E+01    0.551E+00
DAV:   3    -0.418124126712E+03   -0.32891E-01   -0.65400E-01  8240   0.670E+00    0.132E+00
DAV:   4    -0.418114787819E+03    0.93389E-02   -0.64908E-02  8344   0.350E+00    0.123E+00
DAV:   5    -0.418116281440E+03   -0.14936E-02   -0.17233E-02  8568   0.884E-01    0.227E-01
DAV:   6    -0.418115744890E+03    0.53655E-03   -0.30847E-03  8120   0.804E-01    0.663E-02
DAV:   7    -0.418115768765E+03   -0.23875E-04   -0.59605E-04  7696   0.242E-01    0.344E-02
DAV:   8    -0.418115768209E+03    0.55614E-06   -0.30117E-05  5888   0.780E-02
   1 F= -.41811577E+03 E0= -.41811577E+03  d E =-.184742E-99
  in kB      99.11453    98.50117    98.52394     0.00000     0.00000    -0.16655
  external pressure =       98.71 kB  Pullay stress =        0.00 kB

S9 at 10 GPa, as DFT relaxed it:
P21; a 7.959, b 4.691, c 13.982, α 90.0, β 90.3, γ 90.0
K 2a 0.089 0.521 0.142
K 2a 0.565 0.523 0.603
H 2a 0.294 0.699 0.264
H 2a 0.994 0.681 0.986
H 2a 0.731 0.687 0.750
H 2a 0.460 0.519 0.370
Pb 2a 0.231 0.515 0.864
Pb 2a 0.644 0.513 0.947
Pb 2a 0.775 0.519 0.344
Pb 2a 0.157 0.520 0.461
Au 2a 0.538 0.512 0.180
Au 2a 0.997 0.516 0.686
O 2a 0.636 0.019 0.996
O 2a 0.749 0.517 0.098
O 2a 0.989 0.504 0.948
O 2a 0.218 0.996 0.242
O 2a 0.118 0.023 0.507
O 2a 0.223 0.523 0.617
O 2a 0.539 0.523 0.423
O 2a 0.660 0.001 0.731
K has 7 or 8 O at 2.51–3.01 Å; H has 1 O at 0.98–1.00 Å; Pb has 4 O at 2.19–2.47 Å; Au has 2 O at 1.99–2.05 Å.

VASP's OSZICAR for S9 at 10 GPa, and the stress from its OUTCAR, to which the script adds a correction for the finite basis (the Pulay stress):
       N       E                     dE             d eps       ncg     rms          rms(c)
DAV:   1    -0.836225386817E+03   -0.83623E+03   -0.61965E+00  7736   0.173E+01    0.595E+00
DAV:   2    -0.836203782754E+03    0.21604E-01   -0.55766E-01  9032   0.487E+00    0.384E+00
DAV:   3    -0.836203837959E+03   -0.55205E-04   -0.11562E-01  9368   0.279E+00    0.135E+00
DAV:   4    -0.836203408518E+03    0.42944E-03   -0.15579E-02  9160   0.993E-01    0.358E-01
DAV:   5    -0.836202427988E+03    0.98053E-03   -0.40270E-03  9352   0.503E-01    0.189E-01
DAV:   6    -0.836202527344E+03   -0.99355E-04   -0.69883E-04  8728   0.200E-01    0.678E-02
DAV:   7    -0.836202526039E+03    0.13048E-05   -0.54633E-05  5480   0.938E-02
   1 F= -.83620253E+03 E0= -.83620253E+03  d E =-.474262E-62
  in kB      99.64780    98.04408    98.43267     0.00000     0.00000    -0.21856
  external pressure =       98.71 kB  Pullay stress =        0.00 kB

Au at 10 GPa, as DFT relaxed it:
Fm-3m; a 4.033, b 4.033, c 4.033, α 90.0, β 90.0, γ 90.0
Au 4a 0.000 0.000 0.000
Au has 12 neighbours at 2.85 Å.

VASP's OSZICAR for Au at 10 GPa, and the stress from its OUTCAR, to which the script adds a correction for the finite basis (the Pulay stress):
       N       E                     dE             d eps       ncg     rms          rms(c)
DAV:   1    -0.494142428134E+02   -0.49414E+02   -0.59082E-01  8128   0.126E+01    0.525E+00
DAV:   2    -0.494023059975E+02    0.11937E-01   -0.79502E-03  7712   0.168E+00    0.344E+00
DAV:   3    -0.494016624193E+02    0.64358E-03   -0.33036E-03  8064   0.842E-01    0.581E-01
DAV:   4    -0.494015369718E+02    0.12545E-03   -0.27558E-04  7440   0.448E-01    0.302E-02
DAV:   5    -0.494015463919E+02   -0.94201E-05   -0.13920E-05  6904   0.376E-02    0.201E-02
DAV:   6    -0.494015484820E+02   -0.20901E-05   -0.31182E-07  6008   0.128E-02    0.116E-03
DAV:   7    -0.494015485569E+02   -0.74862E-07   -0.73591E-08  4056   0.285E-03
   1 F= -.49401549E+02 E0= -.49401070E+02  d E =-.957546E-03
  in kB      98.97809    98.97809    98.97809     0.00000     0.00000    -0.00000
  external pressure =       98.98 kB  Pullay stress =        0.00 kB

PbO at 10 GPa, as DFT relaxed it:
Pbcm; a 5.464, b 5.047, c 4.651, α 90.0, β 90.0, γ 90.0
Pb 4d 0.753 0.995 0.250
O 4d 0.352 0.927 0.250
Pb has 4 O at 2.21–2.43 Å.

VASP's OSZICAR for PbO at 10 GPa, and the stress from its OUTCAR, to which the script adds a correction for the finite basis (the Pulay stress):
       N       E                     dE             d eps       ncg     rms          rms(c)
DAV:   1    -0.254801335014E+03   -0.25480E+03   -0.19653E+00  4960   0.174E+01    0.125E+00
DAV:   2    -0.254791564711E+03    0.97703E-02   -0.16240E-01  6400   0.477E+00    0.550E-01
DAV:   3    -0.254791126555E+03    0.43816E-03   -0.13187E-02  5216   0.841E-01    0.297E-01
DAV:   4    -0.254791748967E+03   -0.62241E-03   -0.37437E-03  5616   0.527E-01    0.976E-02
DAV:   5    -0.254791826571E+03   -0.77604E-04   -0.85044E-04  6240   0.287E-01    0.491E-02
DAV:   6    -0.254791785870E+03    0.40701E-04   -0.11308E-04  5264   0.125E-01    0.147E-02
DAV:   7    -0.254791787531E+03   -0.16612E-05   -0.18198E-05  5504   0.261E-02
   1 F= -.25479179E+03 E0= -.25479179E+03  d E =-.136070E-30
  in kB      98.10313    97.74023    97.99487     0.00000     0.00000     0.00000
  external pressure =       97.95 kB  Pullay stress =        0.00 kB

K2PbO3 at 10 GPa, as DFT relaxed it:
P63/mcm; a 5.809, b 5.809, c 11.758, α 90.0, β 90.0, γ 120.0
K 6g 0.698 0.698 0.250
K 2b 0.000 0.000 0.000
Pb 4d 0.333 0.667 0.500
O 12k 0.619 0.619 0.895
K has 6 O at 2.51–2.65 Å; Pb has 6 O at 2.19 Å.

VASP's OSZICAR for K2PbO3 at 10 GPa, and the stress from its OUTCAR, to which the script adds a correction for the finite basis (the Pulay stress):
       N       E                     dE             d eps       ncg     rms          rms(c)
DAV:   1    -0.390615681257E+03   -0.39062E+03   -0.48174E+00  3688   0.164E+01    0.353E+00
DAV:   2    -0.390624476689E+03   -0.87954E-02   -0.37769E-01  4824   0.493E+00    0.252E+00
DAV:   3    -0.390629178271E+03   -0.47016E-02   -0.36970E-02  4144   0.138E+00    0.621E-01
DAV:   4    -0.390629933104E+03   -0.75483E-03   -0.34612E-03  4968   0.405E-01    0.102E-01
DAV:   5    -0.390629946193E+03   -0.13089E-04   -0.43697E-04  4552   0.173E-01    0.707E-02
DAV:   6    -0.390629933548E+03    0.12646E-04   -0.43941E-05  3080   0.544E-02    0.233E-02
DAV:   7    -0.390629942734E+03   -0.91856E-05   -0.11138E-05  2272   0.301E-02    0.243E-03
DAV:   8    -0.390629944166E+03   -0.14323E-05   -0.50172E-06  2080   0.202E-02
   1 F= -.39062994E+03 E0= -.39062994E+03  d E =-.456841E-19
  in kB      99.02418    99.02418    98.35594     0.00000     0.00000     0.00000
  external pressure =       98.80 kB  Pullay stress =        0.00 kB

K2H6PbO6 at 10 GPa, as DFT relaxed it:
R-3; a 6.154, b 6.154, c 12.463, α 90.0, β 90.0, γ 120.0
K 6c 0.333 0.667 0.386
H 18f 0.017 0.453 0.191
Pb 3a 0.000 0.000 0.000
O 18f 0.988 0.568 0.237
K has 9 O at 2.65–2.90 Å; H has 1 O at 0.99 Å; Pb has 6 O at 2.14 Å.

VASP's OSZICAR for K2H6PbO6 at 10 GPa, and the stress from its OUTCAR, to which the script adds a correction for the finite basis (the Pulay stress):
       N       E                     dE             d eps       ncg     rms          rms(c)
DAV:   1    -0.145860174298E+03   -0.14586E+03   -0.23040E+00  3648   0.202E+01    0.165E+00
DAV:   2    -0.145847275152E+03    0.12899E-01   -0.18704E-01  4936   0.619E+00    0.883E-01
DAV:   3    -0.145848432625E+03   -0.11575E-02   -0.14763E-02  4496   0.133E+00    0.491E-01
DAV:   4    -0.145848816387E+03   -0.38376E-03   -0.30873E-03  5032   0.548E-01    0.907E-02
DAV:   5    -0.145848665639E+03    0.15075E-03   -0.45951E-04  4752   0.320E-01    0.290E-02
DAV:   6    -0.145848672445E+03   -0.68050E-05   -0.10752E-04  4704   0.776E-02    0.240E-02
DAV:   7    -0.145848667276E+03    0.51690E-05   -0.68376E-06  2584   0.489E-02    0.104E-02
DAV:   8    -0.145848668280E+03   -0.10048E-05   -0.20315E-05  3272   0.284E-02
   1 F= -.14584867E+03 E0= -.14584867E+03  d E =-.569898E-22
  in kB      97.17202    97.17202    97.30650    -0.00022    -0.00000     0.00000
  external pressure =       97.22 kB  Pullay stress =        0.00 kB
